# HSE06 under pressure for S1: Al5N3P2O12

Its self-consistent runs, the preliminary ones and those for corrections included. Energies and band edges depend on the cutoff and k-points, and different programs and functionals share no zero. A gap that is reported also takes in k-points off these meshes
| Program | Functional | Cutoff (eV) | Cell | Å³/atom | k-points | Energy (eV) | Band edges on its mesh (eV) | Pressure (GPa) | Largest force (eV/Å) |
| --- | --- | --- | --- | --- | --- | --- | --- | --- | --- |
| Our DFT code | r2scan+rvv10 | 500 | Al10P4O24N6 | 12.534 | 42 | −24427.75548 | 3.5041 7.0606 | 0.055 | 0.0028 |
| Our DFT code | r2scan+rvv10 | 500 | Al10P4O24N6 | 12.660 | 42 | −24427.73074 | 3.4344 6.9557 | −0.785 | 0.0012 |
| Our DFT code | r2scan+rvv10 | 500 | Al10P4O24N6 | 12.660 | 42 | −24427.73975 | 3.4226 6.9818 | −0.510 | 0.0013 |
| Our DFT code | r2scan+rvv10 | 500 | Al10P4O24N6 | 12.660 | 42 | −24427.73743 | 3.4091 7.0256 | −0.590 | 0.0011 |
| Our DFT code | r2scan+rvv10 | 500 | Al10P4O24N6 | 12.534 | 42 | −24427.74133 | 3.5075 7.0320 | 0.033 | 0.0008 |
| Our DFT code | r2scan+rvv10 | 500 | Al10P4O24N6 | 12.534 | 42 | −24427.74405 | 3.5061 7.0396 | −0.077 | 0.0009 |
| Our DFT code | r2scan+rvv10 | 500 | Al10P4O24N6 | 12.534 | 42 | −24427.74457 | 3.4957 7.0521 | −0.020 | 0.0019 |
| Our DFT code | r2scan+rvv10 | 500 | Al10P4O24N6 | 12.286 | 42 | −24427.70977 | 3.6742 7.1937 | 1.341 | 0.0009 |
| Our DFT code | r2scan+rvv10 | 500 | Al10P4O24N6 | 12.788 | 42 | −24427.71427 | 3.3378 6.9319 | −1.186 | 0.0006 |
| Our DFT code | r2scan+rvv10 | 500 | Al10P4O24N6 | 12.286 | 42 | −24427.70987 | 3.6744 7.1921 | 1.338 | 0.0022 |
| Our DFT code | r2scan+rvv10 | 500 | Al10P4O24N6 | 12.788 | 42 | −24427.71423 | 3.3379 6.9336 | −1.188 | 0.0005 |
| Our DFT code | hse06 | 500 | Al10P4O24N6 | 12.534 | 7 | −24363.39357 | 2.9040 7.7362 |  |  |
| Our DFT code | r2scan+rvv10 | 500 | Al10P4O24N6 | 12.286 | 14 | −24427.70997 | 3.6675 7.1939 |  |  |
| Our DFT code | r2scan+rvv10 | 500 | Al10P4O24N6 | 12.534 | 14 | −24427.75544 | 3.4968 7.0616 |  |  |
| Our DFT code | r2scan+rvv10 | 500 | Al10P4O24N6 | 12.788 | 14 | −24427.71427 | 3.3305 6.9336 |  |  |
| Our DFT code | hse06 | 500 | Al10P4O24N6 | 12.286 | 7 | −24363.23766 | 3.0659 7.8999 |  |  |
| Our DFT code | hse06 | 500 | Al10P4O24N6 | 12.534 | 7 | −24363.40348 | 2.8984 7.7663 |  |  |
| Our DFT code | hse06 | 500 | Al10P4O24N6 | 12.788 | 7 | −24363.47963 | 2.7348 7.6362 |  |  |
